# More states and competing phases in DFT: KRbNb3TlO9

DFT here is VASP in r²SCAN+rVV10.

S17, as DFT relaxed it:
Pmn21; a 5.778, b 11.936, c 5.810, α 90.0, β 90.0, γ 90.0
K 2a 0.000 0.001 0.390
Rb 2a 0.500 0.332 0.887
Nb 2a 0.000 0.836 0.906
Nb 2a 0.500 0.500 0.407
Nb 2a 0.000 0.165 0.907
Tl 2a 0.500 0.668 0.893
O 2a 0.500 0.668 0.364
O 4b 0.243 0.838 0.117
O 2a 0.500 0.333 0.369
O 4b 0.744 0.500 0.616
O 2a 0.000 0.000 0.862
O 4b 0.245 0.162 0.116
Rb has 12 O at 2.80–3.01 Å; K has 12 O at 2.74–3.07 Å; Nb has 4 O at 1.86–2.02 Å (and the next at 2.24), not counting longer bonds; Tl has 12 O at 2.74–3.07 Å.

The relaxation of S17 on the coarser k-mesh, printed by the script:
step   energy/eV  volume/Å³  force/(eV/Å)  pressure/GPa  cycles
   1  -491.59128    398.699         0.242         1.642      12
   2  -491.67755    402.227        0.2543         0.247      16
   3  -491.72113    403.358        0.2475         0.272      14
   4  -491.74364    404.901         0.131         0.077      18
   5  -491.75148    405.088        0.0756        -0.169      16
   6  -491.75638    404.474        0.0787         0.106      18
   7  -491.75835    403.845        0.0264        -0.007      18
   8  -491.78934    403.845        0.1905        -0.063      12
   9  -491.82252    401.025         0.069          0.07      19
  10  -491.82467    400.667        0.0179         0.059      17

VASP's OSZICAR for S17, on the final 4×4×2 k-mesh:
       N       E                     dE             d eps       ncg     rms          rms(c)
DAV:   1    -0.495339770296E+03   -0.49534E+03   -0.19387E+01 10040   0.235E+01    0.495E+01
DAV:   2    -0.491836001848E+03    0.35038E+01   -0.11836E+01  9968   0.227E+01    0.249E+01
DAV:   3    -0.491844004931E+03   -0.80031E-02   -0.16570E+00 10624   0.821E+00    0.165E+01
DAV:   4    -0.491851259719E+03   -0.72548E-02   -0.25532E-01 11048   0.303E+00    0.644E+00
DAV:   5    -0.491824742865E+03    0.26517E-01   -0.10360E-01 11104   0.193E+00    0.200E+00
DAV:   6    -0.491824535660E+03    0.20720E-03   -0.15923E-02 11624   0.664E-01    0.106E+00
DAV:   7    -0.491824758342E+03   -0.22268E-03   -0.40014E-03 11300   0.382E-01    0.560E-01
DAV:   8    -0.491824672376E+03    0.85966E-04   -0.96561E-04 11536   0.207E-01    0.877E-01
DAV:   9    -0.491824663180E+03    0.91957E-05   -0.35414E-04 11248   0.945E-02    0.241E-01
DAV:  10    -0.491824661636E+03    0.15447E-05   -0.59709E-05  7920   0.422E-02
   1 F= -.49182466E+03 E0= -.49182466E+03  d E =-.229719E-55

S1030, as DFT relaxed it:
Cm; a 18.393, b 7.945, c 11.578, α 90.0, β 108.3, γ 90.0
K 2a 0.001 0.000 0.671
K 2a 0.001 0.500 0.671
K 2a 0.169 0.000 0.505
K 2a 0.168 0.500 0.505
Rb 2a 0.003 0.000 0.172
Rb 2a 0.169 0.500 0.005
Rb 2a 0.335 0.000 0.838
Rb 2a 0.337 0.000 0.339
Nb 4b 0.496 0.750 0.916
Nb 4b 0.329 0.750 0.085
Nb 4b 0.497 0.750 0.421
Nb 4b 0.162 0.750 0.255
Nb 4b 0.329 0.250 0.585
Nb 4b 0.162 0.750 0.749
Tl 2a 0.167 0.000 0.005
Tl 2a 0.001 0.500 0.172
Tl 2a 0.333 0.500 0.837
Tl 2a 0.335 0.500 0.338
O 4b 0.260 0.749 0.173
O 4b 0.426 0.751 0.004
O 4b 0.091 0.749 0.834
O 4b 0.095 0.751 0.344
O 4b 0.427 0.751 0.759
O 2a 0.177 0.000 0.263
O 2a 0.011 0.500 0.430
O 4b 0.259 0.251 0.928
O 2a 0.010 0.500 0.921
O 2a 0.344 0.000 0.092
O 4b 0.427 0.751 0.264
O 4b 0.093 0.751 0.097
O 4b 0.258 0.751 0.669
O 4b 0.428 0.249 0.510
O 4b 0.259 0.751 0.429
O 2a 0.011 0.000 0.923
O 2a 0.343 0.500 0.092
O 4b 0.093 0.750 0.593
O 2a 0.343 0.500 0.593
O 2a 0.175 0.000 0.754
O 2a 0.343 0.000 0.593
O 2a 0.175 0.500 0.755
O 2a 0.178 0.500 0.263
O 2a 0.013 0.000 0.430
Rb has 12 O at 2.78–3.05 Å; K has 12 O at 2.73–3.06 Å; Nb has 4 or 5 O at 1.85–2.20 Å (and the next at 2.23), not counting longer bonds; Tl has 12 O at 2.72–3.11 Å.

The relaxation of S1030 on the coarser k-mesh, printed by the script:
step   energy/eV  volume/Å³  force/(eV/Å)  pressure/GPa  cycles
   1  -983.61948    798.238        0.2804          1.51      12
   2  -983.66061    802.751        0.0417         0.104      23
   3  -983.66087    802.981        0.0058        -0.008      23

VASP's OSZICAR for S1030, on the final 3×3×2 k-mesh:
       N       E                     dE             d eps       ncg     rms          rms(c)
DAV:   1    -0.989409258434E+03   -0.98941E+03   -0.32731E+01  9060   0.234E+01    0.546E+01
DAV:   2    -0.983629329999E+03    0.57799E+01   -0.18460E+01  8985   0.225E+01    0.241E+01
DAV:   3    -0.983660340462E+03   -0.31010E-01   -0.26607E+00  9240   0.734E+00    0.143E+01
DAV:   4    -0.983647327551E+03    0.13013E-01   -0.36414E-01  9960   0.286E+00    0.770E+00
DAV:   5    -0.983631455831E+03    0.15872E-01   -0.82995E-02  9840   0.138E+00    0.385E+00
DAV:   6    -0.983631234291E+03    0.22154E-03   -0.17821E-02 10455   0.445E-01    0.311E+00
DAV:   7    -0.983632399723E+03   -0.11654E-02   -0.11311E-02  9495   0.607E-01    0.160E+00
DAV:   8    -0.983630465622E+03    0.19341E-02   -0.61986E-03  9570   0.505E-01    0.921E-01
DAV:   9    -0.983630664233E+03   -0.19861E-03   -0.21149E-03  9045   0.138E-01    0.637E-01
DAV:  10    -0.983630588217E+03    0.76015E-04   -0.28921E-04  9075   0.821E-02    0.357E-01
DAV:  11    -0.983630566220E+03    0.21998E-04   -0.13946E-04  7500   0.449E-02    0.252E-01
DAV:  12    -0.983630565938E+03    0.28186E-06   -0.12964E-05  4140   0.204E-02
   1 F= -.98363057E+03 E0= -.98363057E+03  d E =-.282357-118

S1337, as DFT relaxed it:
C2; a 11.328, b 24.952, c 8.010, α 90.0, β 135.0, γ 90.0
K 2a 0.500 0.655 0.000
K 2b 0.500 0.655 0.500
K 2a 0.500 0.990 0.000
K 2a 0.000 0.655 0.000
Rb 2a 0.500 0.823 0.000
Rb 2b 0.500 0.991 0.500
Rb 2a 0.000 0.823 0.000
Rb 2b 0.000 0.656 0.500
Nb 4c 0.258 0.735 0.515
Nb 4c 0.243 0.735 0.001
Nb 4c 0.241 0.570 0.002
Nb 4c 0.741 0.570 0.483
Nb 4c 0.260 0.903 0.017
Nb 4c 0.757 0.903 0.499
Tl 2b 0.000 0.989 0.500
Tl 2b 0.500 0.821 0.500
Tl 2a 0.000 0.989 0.000
Tl 2b 0.000 0.821 0.500
O 4c 0.251 0.829 0.501
O 4c 0.254 0.996 0.507
O 4c 0.748 0.662 0.996
O 4c 0.750 0.578 0.253
O 4c 0.748 0.742 0.250
O 4c 0.498 0.579 0.747
O 4c 0.499 0.742 0.748
O 4c 0.748 0.661 0.501
O 4c 0.746 0.996 0.999
O 4c 0.747 0.911 0.249
O 4c 0.247 0.579 0.246
O 4c 0.502 0.911 0.755
O 4c 0.002 0.578 0.755
O 4c 0.250 0.829 0.000
O 4c 0.250 0.742 0.249
O 4c 0.250 0.911 0.247
O 4c 0.002 0.742 0.754
O 4c 0.997 0.911 0.748
Rb has 12 O at 2.79–2.97 Å; K has 12 O at 2.75–2.98 Å; Nb has 5 O at 1.83–2.12 Å (and the next at 2.29); Tl has 12 O at 2.79–3.03 Å.

The relaxation of S1337 on the coarser k-mesh, printed by the script:
step   energy/eV  volume/Å³  force/(eV/Å)  pressure/GPa  cycles
   1  -983.40503    796.395        0.3042         1.585      11
   2  -983.46541    800.917        0.0855         0.094      25
   3  -983.47879    801.022        0.0591        -0.085      21
   4  -983.49643    800.721        0.0326         0.092      20

VASP's OSZICAR for S1337, on the final 3×3×2 k-mesh:
       N       E                     dE             d eps       ncg     rms          rms(c)
DAV:   1    -0.991298526489E+03   -0.99130E+03   -0.32833E+01 10695   0.222E+01    0.454E+01
DAV:   2    -0.983559432277E+03    0.77391E+01   -0.20434E+01 10995   0.235E+01    0.207E+01
DAV:   3    -0.983549201085E+03    0.10231E-01   -0.26242E+00 11835   0.697E+00    0.152E+01
DAV:   4    -0.983571449459E+03   -0.22248E-01   -0.89377E-01 12135   0.431E+00    0.819E+00
DAV:   5    -0.983511327122E+03    0.60122E-01   -0.28364E-01 12210   0.252E+00    0.407E+00
DAV:   6    -0.983517960258E+03   -0.66331E-02   -0.29157E-02 12195   0.567E-01    0.450E+00
DAV:   7    -0.983518203511E+03   -0.24325E-03   -0.90319E-02 11505   0.158E+00    0.364E+00
DAV:   8    -0.983517678129E+03    0.52538E-03   -0.31261E-02 11025   0.592E-01    0.283E+00
DAV:   9    -0.983513507803E+03    0.41703E-02   -0.51667E-03 12255   0.340E-01    0.222E+00
DAV:  10    -0.983511351901E+03    0.21559E-02   -0.30431E-03 12765   0.214E-01    0.153E+00
DAV:  11    -0.983509942201E+03    0.14097E-02   -0.13238E-03 12315   0.180E-01    0.107E+00
DAV:  12    -0.983508906143E+03    0.10361E-02   -0.22178E-03 12330   0.220E-01    0.342E-01
DAV:  13    -0.983508802737E+03    0.10341E-03   -0.53450E-04 11325   0.830E-02    0.220E-01
DAV:  14    -0.983508785398E+03    0.17339E-04   -0.29131E-05  5940   0.289E-02
   1 F= -.98350879E+03 E0= -.98350879E+03  d E =-.214287E-79

Nb8Tl8O25, as DFT relaxed it:
Cm; a 12.985, b 7.499, c 13.052, α 90.0, β 109.4, γ 90.0
Nb 4b 0.751 0.752 0.996
Nb 4b 0.250 0.248 0.498
Nb 2a 0.498 0.000 0.498
Nb 2a 0.999 0.000 0.995
Nb 2a 0.248 0.000 0.243
Nb 2a 0.748 0.000 0.744
Tl 4b 0.502 0.761 0.241
Tl 4b 0.500 0.747 0.743
Tl 2a 0.246 0.000 0.744
Tl 2a 0.503 0.000 0.006
Tl 2a 0.744 0.000 0.243
Tl 2a 0.991 0.000 0.471
O 4b 0.283 0.187 0.160
O 2a 0.095 0.000 0.160
O 4b 0.406 0.684 0.033
O 4b 0.223 0.184 0.351
O 2a 0.221 0.000 0.538
O 2a 0.722 0.000 0.033
O 4b 0.596 0.687 0.973
O 4b 0.598 0.816 0.477
O 2a 0.433 0.000 0.797
O 4b 0.785 0.190 0.663
O 2a 0.407 0.000 0.351
O 2a 0.595 0.000 0.663
O 4b 0.720 0.187 0.846
O 4b 0.410 0.189 0.538
O 2a 0.282 0.000 0.972
O 2a 0.782 0.000 0.477
O 2a 0.907 0.000 0.847
Nb has 6 O at 1.89–2.10 Å; Tl has 4 to 7 O at 2.29–2.95 Å.

The relaxation of Nb8Tl8O25 on the coarser k-mesh, printed by the script:
step   energy/eV  volume/Å³  force/(eV/Å)  pressure/GPa  cycles
   1  -866.86923    605.173        0.4792        -1.032      23
   2  -866.99549    601.853        0.4001        -0.553      18
   3  -867.07619    598.763        0.3397         0.223      26
   4  -867.07749    598.538        0.1083         0.083      15
   5  -867.08692    599.183        0.1034         0.006      15
   6  -867.09004    599.509        0.1496          0.04      16
   7  -867.09331      599.4         0.042        -0.025      15
   8   -867.0959    599.337        0.0221         0.006      13
   9  -867.09781    599.346        0.0601         0.057      15
  10  -867.09935    599.582        0.0304        -0.005      14

VASP's OSZICAR for Nb8Tl8O25, on the final 6×5×3 k-mesh:
       N       E                     dE             d eps       ncg     rms          rms(c)
DAV:   1    -0.871047103680E+03   -0.87105E+03   -0.25925E+01 36056   0.228E+01    0.329E+01
DAV:   2    -0.867756387384E+03    0.32907E+01   -0.20710E+01 37744   0.232E+01    0.119E+01
DAV:   3    -0.867207546068E+03    0.54884E+00   -0.26973E+00 36932   0.131E+01    0.104E+01
DAV:   4    -0.867125747523E+03    0.81799E-01   -0.85825E-01 37560   0.499E+00    0.243E+00
DAV:   5    -0.867103357085E+03    0.22390E-01   -0.19640E-01 38944   0.196E+00    0.161E+00
DAV:   6    -0.867104711552E+03   -0.13545E-02   -0.18418E-02 37912   0.633E-01    0.647E-01
DAV:   7    -0.867104651106E+03    0.60446E-04   -0.29798E-03 38480   0.316E-01    0.502E-01
DAV:   8    -0.867104631705E+03    0.19401E-04   -0.47455E-04 33944   0.138E-01    0.354E-01
DAV:   9    -0.867104571884E+03    0.59822E-04   -0.21089E-04 35832   0.840E-02    0.211E-01
DAV:  10    -0.867104559909E+03    0.11975E-04   -0.33302E-05 20040   0.363E-02
   1 F= -.86710456E+03 E0= -.86709736E+03  d E =-.144015E-01

Nb3Tl3O10, as DFT relaxed it:
I41/amd (origin choice 1); a 7.454, b 7.454, c 32.032, α 90.0, β 90.0, γ 90.0
Nb 16h 0.500 0.252 0.958
Nb 8c 0.250 0.000 0.875
Tl 16h 0.000 0.235 0.960
Tl 8d 0.750 0.500 0.875
O 8e 0.500 0.500 0.934
O 8e 0.000 0.500 0.907
O 32i 0.310 0.805 0.916
O 8e 0.000 0.000 0.894
O 8e 0.000 0.000 0.774
O 16g 0.820 0.320 0.750
Nb has 6 O at 1.96–2.01 Å; Tl has 2 or 7 O at 2.12–2.86 Å.

The relaxation of Nb3Tl3O10 on the coarser k-mesh, printed by the script:
step    energy/eV  volume/Å³  force/(eV/Å)  pressure/GPa  cycles
   1  -1318.26935    898.409        0.2903        -1.273      12
   2  -1318.35566    889.551        0.1368        -0.035      14
   3  -1318.36402     889.93        0.0197         0.045      14

VASP's OSZICAR for Nb3Tl3O10, on the final 3×3×2 k-mesh:
       N       E                     dE             d eps       ncg     rms          rms(c)
DAV:   1    -0.132469253849E+04   -0.13247E+04   -0.42768E+01  9525   0.209E+01    0.401E+01
DAV:   2    -0.131863126096E+04    0.60613E+01   -0.26552E+01  9735   0.213E+01    0.102E+01
DAV:   3    -0.131857867899E+04    0.52582E-01   -0.25260E+00 10230   0.713E+00    0.121E+01
DAV:   4    -0.131865689807E+04   -0.78219E-01   -0.58036E-01 10530   0.267E+00    0.106E+01
DAV:   5    -0.131857897738E+04    0.77921E-01   -0.27531E-01 10245   0.236E+00    0.904E-01
DAV:   6    -0.131858115268E+04   -0.21753E-02   -0.35503E-02  9555   0.630E-01    0.884E-01
DAV:   7    -0.131858098373E+04    0.16895E-03   -0.23048E-03  9975   0.255E-01    0.887E-01
DAV:   8    -0.131858110642E+04   -0.12270E-03   -0.63792E-04  9525   0.100E-01    0.648E-01
DAV:   9    -0.131858098884E+04    0.11759E-03   -0.15999E-04  7860   0.732E-02    0.433E-01
DAV:  10    -0.131858098270E+04    0.61372E-05   -0.85023E-05  6660   0.336E-02
   1 F= -.13185810E+04 E0= -.13185810E+04  d E =-.508078E-14

Tl, as DFT relaxed it:
Im-3m; a 3.885, b 3.885, c 3.885, α 90.0, β 90.0, γ 90.0
Tl 2a 0.000 0.000 0.000
Tl has 14 neighbours at 3.36–3.89 Å.

The relaxation of Tl on the coarser k-mesh, printed by the script:
step  energy/eV  volume/Å³  force/(eV/Å)  pressure/GPa  cycles
   1  -52.57913     30.512             0        -1.212       7
   2  -52.58264     29.906             0         -0.61      10
   3  -52.58364     29.322             0         0.059      10

VASP's OSZICAR for Tl, on the final 12×12×12 k-mesh:
       N       E                     dE             d eps       ncg     rms          rms(c)
DAV:   1    -0.526153099177E+02   -0.52615E+02   -0.31772E-01  5248   0.681E+00    0.540E-01
DAV:   2    -0.526028544461E+02    0.12455E-01   -0.26650E-02  5520   0.201E+00    0.164E-01
DAV:   3    -0.526021131016E+02    0.74134E-03   -0.39083E-03  5744   0.757E-01    0.598E-02
DAV:   4    -0.526021539280E+02   -0.40826E-04   -0.16925E-04  5648   0.789E-02    0.691E-03
DAV:   5    -0.526021567197E+02   -0.27917E-05   -0.25215E-06  6144   0.819E-03    0.240E-03
DAV:   6    -0.526021594449E+02   -0.27251E-05   -0.12730E-06  6592   0.395E-03    0.755E-04
DAV:   7    -0.526021595793E+02   -0.13443E-06   -0.11845E-08  3488   0.656E-04
   1 F= -.52602160E+02 E0= -.52600231E+02  d E =-.385712E-02

Nb4Tl2O11, as DFT relaxed it:
Cc; a 11.254, b 6.196, c 12.937, α 90.0, β 106.8, γ 90.0
Nb 4a 0.822 0.582 0.249
Nb 4a 0.678 0.082 0.250
Nb 4a 0.002 0.134 0.254
Nb 4a 0.755 0.248 0.002
Tl 4a 0.926 0.250 0.518
Tl 4a 0.076 0.251 0.983
O 4a 0.761 0.505 0.096
O 4a 0.738 0.003 0.403
O 4a 0.824 0.592 0.401
O 4a 0.674 0.093 0.098
O 4a 0.914 0.161 0.094
O 4a 0.084 0.159 0.404
O 4a 0.886 0.868 0.252
O 4a 0.113 0.867 0.247
O 4a 0.843 0.253 0.280
O 4a 0.657 0.752 0.220
O 4a 0.000 0.489 0.250
Nb has 6 or 7 O at 1.90–2.20 Å; Tl has 7 or 8 O at 2.64–3.19 Å (and the next at 3.21).

The relaxation of Nb4Tl2O11 on the coarser k-mesh, printed by the script:
step   energy/eV  volume/Å³  force/(eV/Å)  pressure/GPa  cycles
   1  -633.65979    434.902        0.2104         -0.99      10
   2  -633.69307    432.399        0.0791        -0.028      15
   3  -633.69603    431.748         0.044         0.051      13
   4  -633.69654     431.79        0.0231         0.046      15

VASP's OSZICAR for Nb4Tl2O11, on the final 4×4×2 k-mesh:
       N       E                     dE             d eps       ncg     rms          rms(c)
DAV:   1    -0.635440839969E+03   -0.63544E+03   -0.15482E+01  8604   0.175E+01    0.347E+01
DAV:   2    -0.633703776869E+03    0.17371E+01   -0.64854E+00  8144   0.164E+01    0.135E+01
DAV:   3    -0.633735204869E+03   -0.31428E-01   -0.10009E+00  9496   0.591E+00    0.667E+00
DAV:   4    -0.633723438676E+03    0.11766E-01   -0.88392E-02  9272   0.204E+00    0.397E+00
DAV:   5    -0.633723952762E+03   -0.51409E-03   -0.23773E-02  9588   0.832E-01    0.563E-01
DAV:   6    -0.633723997945E+03   -0.45183E-04   -0.28044E-03  8976   0.318E-01    0.308E-01
DAV:   7    -0.633724051360E+03   -0.53415E-04   -0.67469E-04  8960   0.155E-01    0.274E-01
DAV:   8    -0.633724001235E+03    0.50125E-04   -0.17239E-04  9032   0.882E-02    0.341E-01
DAV:   9    -0.633723993642E+03    0.75929E-05   -0.19153E-05  4616   0.318E-02
   1 F= -.63372399E+03 E0= -.63372399E+03  d E =-.235715E-43

NbTlO3, as DFT relaxed it:
P1; a 7.520, b 7.528, c 10.685, α 90.3, β 90.0, γ 90.1
Nb 0.871 0.389 0.245
Nb 0.371 0.362 0.254
Nb 0.617 0.613 0.505
Nb 0.647 0.115 0.496
Nb 0.391 0.897 0.750
Nb 0.891 0.853 0.750
Nb 0.116 0.137 0.995
Nb 0.148 0.635 0.003
Tl 0.880 0.883 0.243
Tl 0.374 0.866 0.259
Tl 0.132 0.127 0.499
Tl 0.610 0.081 0.027
Tl 0.263 0.421 0.722
Tl 0.760 0.324 0.778
Tl 0.633 0.623 0.000
Tl 0.111 0.664 0.475
O 0.631 0.371 0.184
O 0.633 0.874 0.440
O 0.133 0.876 0.058
O 0.131 0.378 0.313
O 0.314 0.191 0.125
O 0.447 0.190 0.375
O 0.947 0.560 0.124
O 0.814 0.559 0.373
O 0.948 0.190 0.124
O 0.817 0.187 0.373
O 0.317 0.563 0.126
O 0.448 0.560 0.374
O 0.134 0.874 0.691
O 0.129 0.376 0.936
O 0.629 0.374 0.563
O 0.634 0.876 0.807
O 0.824 0.686 0.621
O 0.946 0.686 0.874
O 0.446 0.064 0.625
O 0.325 0.065 0.877
O 0.446 0.691 0.625
O 0.318 0.681 0.871
O 0.818 0.070 0.628
O 0.946 0.059 0.874
Nb has 6 O at 1.88–2.16 Å; Tl has 3 or 6 O at 2.52–3.02 Å (and the next at 3.19).

The relaxation of NbTlO3 on the coarser k-mesh, printed by the script:
step   energy/eV  volume/Å³  force/(eV/Å)  pressure/GPa  cycles
   1  -861.13869    599.902        0.2348          1.68      11
   2  -861.18692    604.966        0.0754         0.098      15
   3  -861.18785     605.45        0.0349        -0.132      13
   4  -861.19048    604.858        0.0195        -0.093      13

VASP's OSZICAR for NbTlO3, on the final 3×3×2 k-mesh:
       N       E                     dE             d eps       ncg     rms          rms(c)
DAV:   1    -0.864696311159E+03   -0.86470E+03   -0.24413E+01  7064   0.186E+01    0.340E+01
DAV:   2    -0.861261173217E+03    0.34351E+01   -0.14055E+01  7248   0.197E+01    0.709E+00
DAV:   3    -0.861305592168E+03   -0.44419E-01   -0.15700E+00  7346   0.599E+00    0.111E+01
DAV:   4    -0.861307542613E+03   -0.19504E-02   -0.12742E-01  8376   0.145E+00    0.658E+00
DAV:   5    -0.861306311140E+03    0.12315E-02   -0.25461E-02  8270   0.591E-01    0.191E+00
DAV:   6    -0.861306203912E+03    0.10723E-03   -0.22801E-03  6728   0.328E-01    0.573E-01
DAV:   7    -0.861306368146E+03   -0.16423E-03   -0.11332E-03  7196   0.171E-01    0.372E-01
DAV:   8    -0.861306349930E+03    0.18217E-04   -0.20948E-04  7960   0.852E-02    0.490E-01
DAV:   9    -0.861306331169E+03    0.18760E-04   -0.17094E-05  3744   0.287E-02    0.348E-01
DAV:  10    -0.861306306839E+03    0.24330E-04   -0.22059E-05  3800   0.306E-02    0.315E-02
DAV:  11    -0.861306306106E+03    0.73363E-06   -0.17266E-05  3432   0.237E-02
   1 F= -.86130631E+03 E0= -.86130631E+03  d E =-.317326E-14

RbNb4Tl3O12, as DFT relaxed it:
C2/c; a 18.227, b 8.126, c 9.564, α 90.0, β 115.0, γ 90.0
Rb 4e 0.000 0.027 0.750
Nb 8f 0.236 0.951 0.986
Nb 8f 0.346 0.766 0.834
Tl 4e 0.000 0.553 0.750
Tl 8f 0.379 0.751 0.411
O 8f 0.057 0.329 0.657
O 8f 0.274 0.768 0.146
O 8f 0.370 0.383 0.503
O 8f 0.164 0.539 0.043
O 8f 0.268 0.883 0.636
O 8f 0.170 0.073 0.805
Rb has 6 O at 2.80–2.94 Å; Nb has 5 or 6 O at 1.80–2.14 Å (and the next at 2.29); Tl has 2 or 3 O at 2.44–2.75 Å (and the next at 3.11).

The relaxation of RbNb4Tl3O12 on the coarser k-mesh, printed by the script:
step   energy/eV  volume/Å³  force/(eV/Å)  pressure/GPa  cycles
   1  -791.84249    639.658        0.2913         1.294      12
   2  -791.81817    652.525        0.2668         0.346      12
   3  -791.87802    642.443        0.0614        -0.008      18
   4  -791.87797    642.239        0.0723        -0.126      23
   5  -791.88451    641.775        0.0078         0.065      15

VASP's OSZICAR for RbNb4Tl3O12, on the final 3×3×3 k-mesh:
       N       E                     dE             d eps       ncg     rms          rms(c)
DAV:   1    -0.793795996675E+03   -0.79380E+03   -0.18726E+01  6880   0.183E+01    0.399E+01
DAV:   2    -0.791856955893E+03    0.19390E+01   -0.77566E+00  7272   0.168E+01    0.162E+01
DAV:   3    -0.791894327675E+03   -0.37372E-01   -0.11497E+00  8010   0.551E+00    0.802E+00
DAV:   4    -0.791884824982E+03    0.95027E-02   -0.12298E-01  7616   0.270E+00    0.398E+00
DAV:   5    -0.791884499219E+03    0.32576E-03   -0.41736E-02  8540   0.105E+00    0.227E+00
DAV:   6    -0.791887653971E+03   -0.31548E-02   -0.23118E-02  8352   0.943E-01    0.151E+00
DAV:   7    -0.791884425211E+03    0.32288E-02   -0.83121E-03  7728   0.669E-01    0.434E-01
DAV:   8    -0.791884568570E+03   -0.14336E-03   -0.27949E-03  8752   0.194E-01    0.311E-01
DAV:   9    -0.791884519442E+03    0.49128E-04   -0.30613E-04  8032   0.111E-01    0.154E-01
DAV:  10    -0.791884517116E+03    0.23261E-05   -0.68604E-05  5432   0.350E-02
   1 F= -.79188452E+03 E0= -.79188452E+03  d E =-.247685E-48
